# Excerpts of the DFT runs: Zn5SbSe4SCl3

Calculated with VASP (r²SCAN+rVV10).

The nominal charges in Zn5SbSe4SCl3 are Zn +2, Sb +3, Se -2, S -2 and Cl -1.

VASP, the last line of OSZICAR for every state that had DFT:
polymorph F3, state F3-1, 14 atoms: 1 F= -.16212358E+03 E0= -.16212358E+03  d E =-.442359E-14
    E0 / atoms = -162.12358 / 14 = -11.58026 eV
polymorph F2, state F2-1, 56 atoms: 1 F= -.64843571E+03 E0= -.64843571E+03  d E =-.122875E-14
    E0 / atoms = -648.43571 / 56 = -11.57921 eV
polymorph F1, state F1-1, 14 atoms: 1 F= -.16210399E+03 E0= -.16210399E+03  d E =-.170616E-13
    E0 / atoms = -162.10399 / 14 = -11.57886 eV
polymorph F3, state F3-2, 28 atoms: 1 F= -.32420206E+03 E0= -.32420206E+03  d E =-.141259E-23
    E0 / atoms = -324.20206 / 28 = -11.57864 eV
polymorph F1, state F1-54, 56 atoms: 1 F= -.64837205E+03 E0= -.64837205E+03  d E =-.399132E-11
    E0 / atoms = -648.37205 / 56 = -11.57807 eV
polymorph S318, state S318, 28 atoms: 1 F= -.32418448E+03 E0= -.32418448E+03  d E =-.658276E-26
    E0 / atoms = -324.18448 / 28 = -11.57802 eV
polymorph F1, state F1-SQS, 56 atoms: 1 F= -.64831951E+03 E0= -.64831951E+03  d E =-.146203E-15
    E0 / atoms = -648.31951 / 56 = -11.57713 eV
polymorph S352, state S352, 14 atoms: 1 F= -.16207864E+03 E0= -.16207864E+03  d E =-.320207E-25
    E0 / atoms = -162.07864 / 14 = -11.57705 eV
polymorph F2, state F2-207, 56 atoms: 1 F= -.64831336E+03 E0= -.64831336E+03  d E =-.531236E-13
    E0 / atoms = -648.31336 / 56 = -11.57702 eV
polymorph S469, state S469, 14 atoms: 1 F= -.16207107E+03 E0= -.16207107E+03  d E =-.936703E-18
    E0 / atoms = -162.07107 / 14 = -11.57650 eV
polymorph F1, state F1-160, 56 atoms: 1 F= -.64828276E+03 E0= -.64828276E+03  d E =-.383887E-32
    E0 / atoms = -648.28276 / 56 = -11.57648 eV
polymorph S390, state S390, 14 atoms: 1 F= -.16206144E+03 E0= -.16206144E+03  d E =-.953864E-11
    E0 / atoms = -162.06144 / 14 = -11.57582 eV
polymorph F1, state F1-215, 56 atoms: 1 F= -.64822514E+03 E0= -.64822514E+03  d E =-.260731E-32
    E0 / atoms = -648.22514 / 56 = -11.57545 eV
polymorph F3, state F3-6, 28 atoms: 1 F= -.32410492E+03 E0= -.32410492E+03  d E =-.469937E-25
    E0 / atoms = -324.10492 / 28 = -11.57518 eV
polymorph S460, state S460, 28 atoms: 1 F= -.32410008E+03 E0= -.32410008E+03  d E =-.186049E-19
    E0 / atoms = -324.10008 / 28 = -11.57500 eV
polymorph F2, state F2-338, 56 atoms: 1 F= -.64814686E+03 E0= -.64814686E+03  d E =-.140419E-17
    E0 / atoms = -648.14686 / 56 = -11.57405 eV
polymorph F3, state F3-12, 28 atoms: 1 F= -.32401085E+03 E0= -.32401085E+03  d E =-.470191E-15
    E0 / atoms = -324.01085 / 28 = -11.57182 eV
polymorph F2, state F2-406, 56 atoms: 1 F= -.64794275E+03 E0= -.64794275E+03  d E =-.819891E-12
    E0 / atoms = -647.94275 / 56 = -11.57041 eV
polymorph S1198, state S1198, 56 atoms: 1 F= -.64630900E+03 E0= -.64630900E+03  d E =-.265779E-15
    E0 / atoms = -646.30900 / 56 = -11.54123 eV
The same for the competing phases that are in no reaction up to 1200 K:
Cl2Zn (a lone molecule), 3 atoms: 1 F= -.22564555E+02 E0= -.22564555E+02  d E =-.785416E-15
    E0 / atoms = -22.56455 / 3 = -7.52152 eV
SbSe (a lone molecule), 2 atoms: 1 F= -.37266060E+02 E0= -.37257597E+02  d E =-.169257E-01  mag=     1.0000
    E0 / atoms = -37.25760 / 2 = -18.62880 eV
Sb4Se4 (a lone molecule), 8 atoms: 1 F= -.15773707E+03 E0= -.15773707E+03  d E =-.154790E-31
    E0 / atoms = -157.73707 / 8 = -19.71713 eV
Se2 (a lone molecule), 2 atoms: 1 F= -.26864818E+02 E0= -.26864818E+02  d E =-.127297E-20  mag=     2.0000
    E0 / atoms = -26.86482 / 2 = -13.43241 eV

VASP's OSZICAR for state F3-1:
       N       E                     dE             d eps       ncg     rms          rms(c)
DAV:   1    -0.162158126620E+03   -0.16216E+03   -0.37756E+00  8760   0.373E+01    0.246E+00
DAV:   2    -0.162115541214E+03    0.42585E-01   -0.55631E-01  8472   0.203E+01    0.153E+00
DAV:   3    -0.162123914108E+03   -0.83729E-02   -0.13378E-01  8736   0.521E+00    0.576E-01
DAV:   4    -0.162123659939E+03    0.25417E-03   -0.25968E-02  7824   0.526E+00    0.215E-01
DAV:   5    -0.162123591325E+03    0.68614E-04   -0.64756E-03  8088   0.254E+00    0.101E-01
DAV:   6    -0.162123595234E+03   -0.39086E-05   -0.19018E-03  8560   0.927E-01    0.372E-02
DAV:   7    -0.162123579883E+03    0.15351E-04   -0.42685E-04  7760   0.372E-01    0.127E-02
DAV:   8    -0.162123572710E+03    0.71730E-05   -0.63853E-05  7168   0.248E-01    0.551E-03
DAV:   9    -0.162123576162E+03   -0.34518E-05   -0.23962E-05  5792   0.820E-02
   1 F= -.16212358E+03 E0= -.16212358E+03  d E =-.442359E-14

VASP's OUTCAR for state F3-1, positions and forces, with the atoms in the order S Cl Cl Cl Zn Zn Zn Zn Zn Se Se Se Se Sb:
 POSITION                                       TOTAL-FORCE (eV/Angst)
 -----------------------------------------------------------------------------------
      2.27499      4.67004      1.71033        -0.000937      0.001504     -0.002876
      0.32201      3.98286     12.37483        -0.001470      0.000789      0.001397
      0.31683      4.65150      4.90068         0.000729      0.004914     -0.003340
      2.27467      0.62165     13.30151        -0.000891     -0.002137      0.004486
      2.27359      4.72661     13.38821         0.002124     -0.000207     -0.007517
      0.32144      2.31694      5.16221         0.002120      0.009255      0.004372
      2.27248      2.49161      8.67627         0.000843      0.003398     -0.005004
      0.32220      5.42968      2.74503         0.002850     -0.005538      0.007446
      2.27722      2.33302      1.68681        -0.002076     -0.004839     -0.001041
      2.27309      1.64185      6.39252        -0.000609     -0.000024      0.002457
      0.32018      1.47894      9.78547        -0.001377      0.000754      0.011368
      0.32424      1.47834      2.85049        -0.000130      0.001706     -0.003375
      2.27255      4.78430      9.49755         0.000527     -0.011176     -0.001395
      0.32183     -0.44881      8.09001        -0.001704      0.001601     -0.006978
 -----------------------------------------------------------------------------------
    total drift:                                0.013017     -0.004558      0.009364
